# A search for the first reaction for F1-1: K3RbV8Ag3AuO24

Its self-consistent runs, the preliminary ones and those for corrections included. Energies and band edges depend on the cutoff and k-points, and different programs and functionals share no zero
| Program | Functional | Cutoff (eV) | Cell | Å³/atom | k-points | Energy (eV) | Pressure (GPa) | Largest force (eV/Å) |
| --- | --- | --- | --- | --- | --- | --- | --- | --- |
| VASP | r2scan+rvv10 (spin) | 500 | Ag2Au2O4 | 14.526 | 18 | −161.27386 |  | 0.0657 |
| VASP | r2scan+rvv10 | 600 | Ag2Au2O4 | 14.085 | 11 | −161.33300 | 0.041 | 0.0013 |
| VASP | r2scan+rvv10 | 600 | Ag2Au2O4 | 14.103 | 18 | −161.32887 | −0.028 | 0.0041 |
| VASP | r2scan+rvv10 | 600 | Ag2Au2O4 | 14.103 | 66 | −161.33318 | −0.001 | 0.0076 |
| VASP | r2scan+rvv10 | 600 | Ag2Au2O4 | 14.103 | 63 | −161.33326 | 0.000 | 0.0076 |
| VASP | r2scan+rvv10 (spin) | 500 | V4Ag4O12 | 12.446 | 9 | −245.12020 |  | 0.6026 |
| VASP | r2scan+rvv10 | 600 | V4Ag4O12 | 12.219 | 6 | −245.32517 | 0.113 | 0.0367 |
| VASP | r2scan+rvv10 | 600 | V4Ag4O12 | 12.219 | 33 | −245.32149 | 0.077 | 0.0368 |
| VASP | r2scan+rvv10 (spin) | 500 | K3V5O14 | 14.844 | 8 | −240.78614 |  | 0.8259 |
| VASP | r2scan+rvv10 | 600 | K3V5O14 | 14.301 | 6 | −240.95703 | −0.049 | 0.0113 |
| VASP | r2scan+rvv10 | 600 | K3V5O14 | 14.301 | 16 | −240.95821 | −0.031 | 0.0108 |
| VASP | r2scan+rvv10 (spin) | 500 | Rb3V5O14 | 15.825 | 8 | −264.05617 |  | 0.8256 |
| VASP | r2scan+rvv10 | 600 | Rb3V5O14 | 15.197 | 4 | −264.22928 | −0.039 | 0.0121 |
| VASP | r2scan+rvv10 | 600 | Rb3V5O14 | 15.197 | 16 | −264.22992 | −0.022 | 0.0150 |
| VASP | r2scan+rvv10 (spin) | 500 | K2V4Ag2O12 | 14.978 | 9 | −230.82541 |  | 0.5383 |
| VASP | r2scan+rvv10 | 600 | K2V4Ag2O12 | 14.632 | 6 | −231.00874 | −0.023 | 0.0304 |
| VASP | r2scan+rvv10 | 600 | K2V4Ag2O12 | 14.632 | 24 | −231.00837 | −0.032 | 0.0303 |
| VASP | r2scan+rvv10 | 600 | C1O2 | 650.000 | 1 | −25.19194 | −0.000 | 0.0065 |
| VASP | r2scan+rvv10 | 600 | C1O2 | 650.000 | 1 | −25.19194 | −0.000 | 0.0066 |
| VASP | r2scan+rvv10 (spin) | 500 | C4O8 | 17.268 | 4 | −101.83379 |  | 0.3835 |
| VASP | r2scan+rvv10 | 600 | C4O8 | 13.412 | 4 | −102.13508 | −0.073 | 0.0234 |
| VASP | r2scan+rvv10 | 600 | C4O8 | 13.446 | 4 | −102.13466 | −0.009 | 0.0006 |
| VASP | r2scan+rvv10 | 600 | C4O8 | 13.446 | 15 | −102.13500 | −0.185 | 0.0004 |
| VASP | r2scan+rvv10 (spin) | 500 | C4O8 | 14.733 | 6 | −102.00402 |  | 0.3249 |
| VASP | r2scan+rvv10 | 600 | C4O8 | 13.441 | 4 | −102.13432 | −0.039 | 0.0099 |
| VASP | r2scan+rvv10 | 600 | C4O8 | 13.441 | 15 | −102.13514 | −0.208 | 0.0097 |
| VASP | r2scan+rvv10 (spin) | 500 | C2O4 | 14.759 | 18 | −50.96311 |  | 0.3321 |
| VASP | r2scan+rvv10 | 600 | C2O4 | 13.429 | 15 | −51.01568 | −0.078 | 0.0307 |
| VASP | r2scan+rvv10 | 600 | C2O4 | 13.429 | 60 | −51.01582 | −0.232 | 0.0301 |
| VASP | r2scan+rvv10 (spin) | 500 | Ag2Au4O8 | 13.074 | 8 | −284.35904 |  | 0.0847 |
| VASP | r2scan+rvv10 (spin) | 600 | Ag2Au4O8 | 12.746 | 8 | −284.44472 | 0.023 | 0.0054 |
| VASP | r2scan+rvv10 (spin) | 600 | Ag2Au4O8 | 12.746 | 24 | −284.44565 | 0.041 | 0.0055 |
| VASP | r2scan+rvv10 | 500 | Ag2Au4O8 | 12.746 | 14 | −284.17191 |  | 0.0795 |
| VASP | r2scan+rvv10 (spin) | 500 | Ag2Au4O8 | 12.746 | 14 | −284.40429 |  | 0.0116 |
| VASP | r2scan+rvv10 (spin) | 500 | Ag2Au4O8 | 12.746 | 14 | −284.37656 |  | 0.0147 |
| VASP | r2scan+rvv10 (spin) | 500 | Ag4Au8O16 | 12.746 | 20 | −568.76792 |  | 0.0209 |
| VASP | r2scan+rvv10 (spin) | 600 | Ag2Au4O8 | 12.746 | 21 | −284.44550 | 0.041 | 0.0052 |
| VASP | r2scan+rvv10 (spin) | 500 | Ag4C2O6 | 12.613 | 16 | −139.72396 |  | 0.2112 |
| VASP | r2scan+rvv10 | 600 | Ag4C2O6 | 12.113 | 16 | −139.86156 | −0.072 | 0.0360 |
| VASP | r2scan+rvv10 | 600 | Ag4C2O6 | 12.113 | 64 | −139.86216 | −0.115 | 0.0358 |
| VASP | r2scan+rvv10 | 600 | Ag4C2O6 | 12.113 | 54 | −139.86196 | −0.115 | 0.0356 |
| VASP | r2scan+rvv10 (spin) | 500 | K4O10C4 | 13.971 | 10 | −162.16899 |  | 0.1249 |
| VASP | r2scan+rvv10 | 600 | K4O10C4 | 13.533 | 8 | −162.25311 | 0.023 | 0.0186 |
| VASP | r2scan+rvv10 | 600 | K4O10C4 | 13.533 | 30 | −162.25298 | −0.074 | 0.0182 |
| VASP | r2scan+rvv10 (spin) | 500 | K2V6O16 | 13.277 | 9 | −264.77650 |  | 0.9135 |
| VASP | r2scan+rvv10 | 600 | K2V6O16 | 12.805 | 6 | −264.98991 | −0.007 | 0.0394 |
| VASP | r2scan+rvv10 | 600 | K2V6O16 | 12.805 | 26 | −264.98997 | −0.008 | 0.0389 |
| VASP | r2scan+rvv10 (spin) | 500 | Rb2V6O16 | 13.781 | 8 | −280.36729 |  | 0.9606 |
| VASP | r2scan+rvv10 | 600 | Rb2V6O16 | 13.320 | 6 | −280.58327 | 0.001 | 0.0090 |
| VASP | r2scan+rvv10 | 600 | Rb2V6O16 | 13.320 | 24 | −280.58358 | 0.026 | 0.0091 |
| VASP | r2scan+rvv10 (spin) | 500 | V4Ag2O11 | 11.955 | 12 | −200.69829 |  | 0.8824 |
| VASP | r2scan+rvv10 | 600 | V4Ag2O11 | 11.699 | 12 | −200.87321 | −0.044 | 0.0057 |
| VASP | r2scan+rvv10 | 600 | V4Ag2O11 | 11.699 | 51 | −200.87361 | −0.095 | 0.0056 |
| VASP | r2scan+rvv10 (spin) | 500 | V4Ag2O11 | 11.699 | 17 | −200.76091 |  | 0.0145 |
| VASP | r2scan+rvv10 | 500 | V4Ag2O11 | 11.699 | 17 | −200.76091 |  | 0.0149 |
| VASP | r2scan+rvv10 | 600 | V4Ag2O11 | 11.699 | 39 | −200.87344 | −0.092 | 0.0055 |
| VASP | r2scan+rvv10 (spin) | 500 | K4V4O12 | 15.663 | 8 | −216.45927 |  | 0.6091 |
| VASP | r2scan+rvv10 | 600 | K4V4O12 | 15.178 | 6 | −216.59901 | −0.028 | 0.0071 |
| VASP | r2scan+rvv10 | 600 | K4V4O12 | 15.178 | 22 | −216.59818 | −0.029 | 0.0053 |
| VASP | r2scan+rvv10 (spin) | 500 | K4Ag4C4O12 | 14.621 | 6 | −250.94950 |  | 0.0963 |
| VASP | r2scan+rvv10 | 600 | K4Ag4C4O12 | 13.893 | 4 | −251.20055 | 0.008 | 0.0075 |
| VASP | r2scan+rvv10 | 600 | K4Ag4C4O12 | 13.893 | 17 | −251.20058 | −0.103 | 0.0080 |
| VASP | r2scan+rvv10 (spin) | 500 | K4Au4C4O12 | 14.723 | 6 | −371.91786 |  | 0.1233 |
| VASP | r2scan+rvv10 | 600 | K4Au4C4O12 | 13.980 | 4 | −372.10738 | −0.026 | 0.0079 |
| VASP | r2scan+rvv10 | 600 | K4Au4C4O12 | 13.980 | 17 | −372.11942 | −0.140 | 0.0153 |
| VASP | r2scan+rvv10 (spin) | 500 | Au4O6 | 13.332 | 12 | −233.86840 |  | 0.1084 |
| VASP | r2scan+rvv10 | 600 | Au4O6 | 12.980 | 10 | −233.91433 | 0.122 | 0.0067 |
| VASP | r2scan+rvv10 | 600 | Au4O6 | 12.980 | 44 | −233.91461 | 0.139 | 0.0080 |
| VASP | r2scan+rvv10 (spin) | 500 | V6Ag2O16 | 12.396 | 8 | −278.84532 |  | 0.8063 |
| VASP | r2scan+rvv10 | 600 | V6Ag2O16 | 12.107 | 8 | −279.06996 | 0.000 | 0.0063 |
| VASP | r2scan+rvv10 | 600 | V6Ag2O16 | 12.107 | 36 | −279.07089 | −0.020 | 0.0052 |
| VASP | r2scan+rvv10 (spin) | 500 | V6Ag2O16 | 12.107 | 18 | −278.92003 |  | 0.0214 |
| VASP | r2scan+rvv10 | 500 | V6Ag2O16 | 12.107 | 18 | −278.92004 |  | 0.0209 |
| VASP | r2scan+rvv10 | 600 | V6Ag2O16 | 12.107 | 28 | −279.07045 | −0.017 | 0.0051 |
| VASP | r2scan+rvv10 (spin) | 500 | K4Ag4C4O12 | 15.053 | 6 | −250.80335 |  | 0.3997 |
| VASP | r2scan+rvv10 | 600 | K4Ag4C4O12 | 13.878 | 4 | −251.20058 | 0.071 | 0.0092 |
| VASP | r2scan+rvv10 | 600 | K4Ag4C4O12 | 13.878 | 17 | −251.20039 | −0.042 | 0.0100 |
